# Excerpts of the magnetic runs: MnV3Pd2F21 (part 5 of 6)

These runs are our DFT code's, and start from VASP's structure. Unless another functional is named they are based on r²SCAN, with a Hubbard U where the polymorph has one.

The nominal charges in MnV3Pd2F21 are Mn +2, V +5, Pd +2 and F -1.


Our DFT code, the lowest of the runs with spin–orbit coupling, polymorph S168. Fully relativistic potentials give this energy a zero of its own.
  R²SCAN+U gives a shell that isn't half full too little orbital moment, in an f shell by several times, so its orbital and total
  moments here are unreliable
Magnetization: |M| = 7.9960 μB,  M = (+1.6199, -0.1738, -7.8282) μB
E sigma→0 (E₀):  -87203.642970 eV
--- Hubbard shell moments (per corrected site; Tr N in electrons; μ in μ_B) ---
  shell 0 (V): Tr N=2.7307  μ_S=(+0.0022, -0.0003, -0.0105)  μ_L=(-0.0001, -0.0001, +0.0001)  μ=(+0.0021, -0.0003, -0.0104)
  shell 1 (V): Tr N=2.7307  μ_S=(+0.0022, -0.0003, -0.0104)  μ_L=(-0.0001, -0.0001, +0.0001)  μ=(+0.0021, -0.0003, -0.0104)
  shell 2 (V): Tr N=2.7365  μ_S=(+0.0018, -0.0002, -0.0087)  μ_L=(+0.0000, +0.0001, +0.0001)  μ=(+0.0018, -0.0002, -0.0086)
  shell 3 (V): Tr N=2.7365  μ_S=(+0.0018, -0.0002, -0.0087)  μ_L=(+0.0000, +0.0001, +0.0001)  μ=(+0.0018, -0.0002, -0.0086)
  shell 4 (V): Tr N=2.7635  μ_S=(-0.2116, +0.0234, +1.0311)  μ_L=(+0.0052, -0.0011, -0.0181)  μ=(-0.2064, +0.0223, +1.0130)
  (the other shells' lines are left out)



Our DFT code, high-frequency dielectric tensor by linear response in HSE06, polymorph S168, and the hybrid's share of exact exchange
  2.562    0.002    0.003
  0.002    2.540   -0.015
  0.003   -0.015    2.267
3 / trace = 3 / 7.369 = 0.407
Our DFT code warned that the k-mesh looks too coarse for this response.

On the structure relaxed in r2SCAN+EpsX+D4, polymorph S168 (54 atoms, P-1, 14.841 Å³ an atom). The gaps are between the points of a coarse k-mesh, and so are upper limits
method and order                E (eV)        gap (eV)  net moment (μB)  moments (μB)
r2SCAN+EpsX+D4, lowest order    -87224.97899  5.217     -8.0             V -0.00,-0.00,-0.00,-0.00,+0.76,-0.76 Mn -3.33,-3.31 Pd +0.01,-0.00,-0.01,-0.01
r2SCAN+EpsX+D4, parallel spins  -87224.97349  5.219     10.0             V +0.00,+0.00,+0.00,+0.00,+0.77,+0.76 Mn +3.33,+3.32 Pd -0.01,+0.00,+0.01,+0.01
HSE06+D4, lowest order          -87123.02403  2.168     -8.0             V -0.01,-0.01,-0.00,-0.00,+0.73,-0.74 Mn -3.26,-3.24 Pd -0.00,-0.01,-0.01,+0.00

The lowest order's own cell after that relaxation, and its moments over 0.3 μB, polymorph S168
a =   7.2495   0.0060  -0.2481  (Å; length 7.254)
b =   0.0967   7.1653  -0.0490  (Å; length 7.166)
c =   2.2387   1.6726  15.3408  (Å; length 15.593)
element  fractional position   moment (μB)
V        0.5004 0.5002 0.9999  +0.76
V        0.5004 0.5004 0.4999  -0.76
Mn       0.0004 0.0004 0.4999  -3.33
Mn       0.0004 0.5002 0.9999  -3.31

Starting structure, polymorph S169, as r²SCAN+rVV10 relaxed it
atoms  volume (Å³ an atom)
27     13.323

Our DFT code, linear response in r²SCAN+U, polymorph S169, in a first state, with U in = Mn 4.0 eV, Pd 4.0 eV, V 4.0 eV, cell repeated 2×1×1
Crystal: 54 atoms, lattice volume = 719.462 Å³
V (atom 21 and its equivalents): n₀ = 2.8159, χ₀ = -0.3049 eV⁻¹, χ = -0.1181 eV⁻¹, U = 5.187 eV
V (atom 22 and its equivalents): n₀ = 2.7946, χ₀ = -0.5081 eV⁻¹, χ = -0.1241 eV⁻¹, U = 6.067 eV
V (atom 23 and its equivalents): n₀ = 2.8158, χ₀ = -0.4636 eV⁻¹, χ = -0.1246 eV⁻¹, U = 5.867 eV
Mn (atom 24 and its equivalents): n₀ = 4.8236, χ₀ = -0.1469 eV⁻¹, χ = -0.0829 eV⁻¹, U = 5.258 eV
Pd (atom 25 and its equivalents): n₀ = 8.5101, χ₀ = -0.1278 eV⁻¹, χ = -0.0895 eV⁻¹, U = 3.339 eV
Pd (atom 26 and its equivalents): n₀ = 8.4990, χ₀ = -0.1512 eV⁻¹, χ = -0.0965 eV⁻¹, U = 3.649 eV

Our DFT code, linear response in r²SCAN+U, polymorph S169, in the lowest state of the search below, with U in = Mn 5.26 eV, Pd 3.49 eV, V 5.71 eV, cell repeated 2×1×1
Crystal: 54 atoms, lattice volume = 719.462 Å³
V (atom 21 and its equivalents): n₀ = 2.7543, χ₀ = -0.2894 eV⁻¹, χ = -0.1158 eV⁻¹, U = 5.180 eV
V (atom 22 and its equivalents): n₀ = 2.7405, χ₀ = -0.5100 eV⁻¹, χ = -0.1236 eV⁻¹, U = 6.098 eV
V (atom 23 and its equivalents): n₀ = 2.7624, χ₀ = -0.4549 eV⁻¹, χ = -0.1241 eV⁻¹, U = 5.856 eV
Mn (atom 24 and its equivalents): n₀ = 4.7976, χ₀ = -0.1380 eV⁻¹, χ = -0.0799 eV⁻¹, U = 5.275 eV
Pd (atom 25 and its equivalents): n₀ = 8.5126, χ₀ = -0.1333 eV⁻¹, χ = -0.0918 eV⁻¹, U = 3.372 eV
Pd (atom 26 and its equivalents): n₀ = 8.5009, χ₀ = -0.1600 eV⁻¹, χ = -0.0994 eV⁻¹, U = 3.695 eV

U by element, polymorph S169. The U used comes from the state before the last search, as the mean over that element's sites, and the last column is how far it moves when recalculated in that search's lowest state
element  U used (eV)  from             change (eV)
Mn       5.26         linear response  0.02
Pd       3.49         linear response  0.04
V        5.71         linear response  0.0

Occupation-matrix control in r²SCAN+U, polymorph S169, V with 1 electrons on one of the cell's three V ions, over which the whole cell's energy is shared, while the others start as they last ended: 5 of 5 starts converged (the shell has 5 high-spin fillings), and the lowest 5 are listed
start            above lowest (eV an ion)  gap (eV)  moments (μB)
↑ xy, ↓ none     0.0000                    1.09      V |m| 0.00 to 0.78 Mn +3.22 Pd -0.00,-0.00
↑ z2, ↓ none     0.0000                    1.09      V |m| 0.00 to 0.78 Mn +3.22 Pd -0.00,-0.00
↑ yz, ↓ none     0.3790                    1.07      V |m| 0.00 to 0.77 Mn +3.21 Pd -0.00,-0.00
↑ xz, ↓ none     0.3869                    1.08      V |m| 0.00 to 0.77 Mn +3.22 Pd -0.00,-0.00
↑ x2-y2, ↓ none  2.2819                    0.18      V |m| 0.00 to 0.76 Mn +3.25 Pd -0.00,-0.00

Occupation-matrix control in r²SCAN+U, polymorph S169, V with 0 electrons on two of the cell's three V ions, over which the whole cell's energy is shared, while the others start as they last ended: 1 of 1 starts converged (the shell has 1 high-spin filling), and the lowest 1 are listed
start           above lowest (eV an ion)  gap (eV)  moments (μB)
↑ none, ↓ none  0.0000                    1.10      V |m| 0.00 to 0.78 Mn +3.22 Pd -0.00,-0.00

Occupation-matrix control in r²SCAN+U, polymorph S169, Mn with 4 electrons: 9 of 9 starts converged (the shell has 5 high-spin fillings), and the lowest 9 are listed
start                     above lowest (eV an ion)  gap (eV)  moments (μB)
↑ xz yz x2-y2 xy, ↓ none  0.0000                    1.09      V |m| 0.00 to 0.78 Mn +3.22 Pd -0.00,-0.00
↑ z2 yz x2-y2 xy, ↓ none  0.0000                    1.09      V |m| 0.00 to 0.78 Mn +3.22 Pd -0.00,-0.00
↑ z2 xz yz x2-y2, ↓ none  0.0000                    1.09      V |m| 0.00 to 0.78 Mn +3.22 Pd -0.00,-0.00
↑ z2 xz x2-y2 xy, ↓ none  0.0001                    1.11      V |m| 0.00 to 0.78 Mn +3.22 Pd -0.00,-0.00
↑ xz yz xy, ↓ xy          1.5217                    1.10      V |m| 0.00 to 0.76 Mn +1.58 Pd -0.00,-0.00
↑ z2 xz yz xy, ↓ none     1.5269                    0.21      F |m| 0.00 to 0.15 V |m| 0.00 to 0.79 Mn +3.10 Pd -0.00,-0.00
↑ yz xy, ↓ yz xy          1.7488                    1.09      V |m| 0.00 to 0.76 Mn +0.00 Pd +0.00,-0.00
↑ xz yz xy, ↓ yz          2.0584                    1.09      V |m| 0.00 to 0.77 Mn +1.61 Pd -0.00,+0.00
↑ xz yz, ↓ xz yz          5.0997                    0.79      V |m| 0.00 to 0.77 Mn +0.01 Pd -0.00,-0.00

Occupation-matrix control in r²SCAN+U, polymorph S169, Pd with 8 electrons: 12 of 12 starts converged (the shell has 10 high-spin fillings), and the lowest 10 are listed
start                               above lowest (eV an ion)  gap (eV)  moments (μB)
↑ z2 xz yz xy, ↓ z2 xz yz xy        0.0000                    1.09      V |m| 0.00 to 0.78 Mn +3.22 Pd -0.00,-0.00
↑ z2 xz yz x2-y2 xy, ↓ xz yz x2-y2  0.4643                    0.00      V |m| 0.01 to 0.78 Mn +3.21 Pd +1.19,+1.13
↑ z2 xz yz x2-y2 xy, ↓ yz x2-y2 xy  0.4644                    0.00      V |m| 0.01 to 0.78 Mn +3.21 Pd +1.19,+1.13
↑ z2 xz yz x2-y2 xy, ↓ xz yz xy     0.4701                    0.03      V |m| 0.01 to 0.78 Mn +3.21 Pd +1.19,+1.20
↑ z2 xz yz x2-y2 xy, ↓ z2 xz yz     0.4701                    0.02      V |m| 0.01 to 0.78 Mn +3.21 Pd +1.19,+1.20
↑ z2 xz yz x2-y2 xy, ↓ xz x2-y2 xy  0.4701                    0.02      V |m| 0.01 to 0.78 Mn +3.21 Pd +1.19,+1.20
↑ z2 xz yz x2-y2 xy, ↓ z2 yz x2-y2  0.4701                    0.02      V |m| 0.01 to 0.78 Mn +3.21 Pd +1.19,+1.20
↑ xz yz x2-y2 xy, ↓ xz yz x2-y2 xy  0.5727                    0.04      V |m| 0.00 to 0.78 Mn +3.21 Pd +0.80,-1.29
↑ z2 xz yz x2-y2 xy, ↓ z2 x2-y2 xy  0.8566                    0.02      F |m| 0.00 to 0.11 V |m| 0.00 to 0.78 Mn +3.21 Pd +1.25,+1.24
↑ z2 xz yz x2-y2 xy, ↓ z2 xz x2-y2  0.8693                    0.02      F |m| 0.00 to 0.13 V |m| 0.00 to 0.78 Mn +3.21 Pd +1.24,+1.26

U-ramping in r²SCAN+U, polymorph S169
share of U  E (eV)        gap (eV)
0           -43640.15148  0.193
0.1         -43638.07967  0.382
0.2         -43636.03024  0.418
0.4         -43631.9889   0.573
0.6         -43628.02299  0.653
0.8         -43624.1266   0.851
1           -43620.29884  1.076

The routes to the ground state at that U, polymorph S169. Each is named for its start, which the run is free to leave. The fillings tried have the nominal charge's count of electrons, or one within an electron of it. Where none of them beat the state that the search began with, an element's lowest filling is that state's
route                          E (eV)        gap (eV)  moments (μB)
lowest of all                  -43620.29885  1.09      V +0.78,+0.01,+0.00 Mn +3.22 Pd -0.00,-0.00
each element's lowest filling  -43620.29885  1.093     V +0.78,+0.01,+0.00 Mn +3.22 Pd -0.00,-0.00
Our code's search              -43620.29692  1.109     V -0.74,+0.00,+0.00 Mn +3.21 Pd -0.00,-0.00
U-ramping                      -43620.29884  1.076     V +0.78,+0.01,+0.00 Mn +3.22 Pd -0.00,-0.00

Unlike fillings after relaxation of the cell and atoms in r²SCAN+U+D4, polymorph S169. The spin orders are calculated on filling 1
state      atoms  volume (Å³ an atom)  space group  E (eV)        gap (eV)  moments (μB)
filling 1  27     13.896               P1           -43621.69795  1.324     V +0.79,+0.00,+0.00 Mn +3.25 Pd -0.00,-0.00
filling 2  27     13.62                P1           -43622.83649  2.15      F |m| 0.00 to 0.11 V +0.79,-0.78,+0.01 Mn +3.27 Pd +1.45,+0.68

The same in HSE06+D4, polymorph S169
state      E (eV)        gap (eV)  moments (μB)
filling 2  -43561.22269  1.942     F |m| 0.00 to 0.12 V +0.76,-0.74,+0.01 Mn +3.20 Pd +1.44,+0.63
filling 1  -43561.33377  1.238     V +0.75,+0.00,+0.00 Mn +3.18 Pd -0.00,-0.00

The primitive cell to which the supercells and wavevectors below refer, and its spins, polymorph S169
a =   4.9086  -0.0046  -0.0053  (Å; length 4.909)
b =   0.0079   5.3340   0.0031  (Å; length 5.334)
c =  -2.4787   0.3801  14.3327  (Å; length 14.550)
element  fractional position   moment (μB)
V        0.4021 0.4041 0.4819  +0.79
Mn       0.8833 0.9066 0.4741  +3.25

Collinear spin orders in r²SCAN+U, polymorph S169: the lowest 14 of 44, each against parallel spins in its own supercell (rows of the matrix on the primitive cell)
supercell    spins   above parallel (meV a primitive cell)  gap (eV)
101/010/003  uuuudd  0.187                                  1.33
101/010/002  uudd    0.277                                  1.34
100/010/003  uuuuud  1.160                                  1.32
101/010/003  uuuudu  1.189                                  1.33
100/011/003  uuuudu  1.225                                  1.33
101/011/003  uuuudu  1.231                                  1.33
101/011/002  uudd    1.232                                  1.33
101/011/003  uuuudd  1.232                                  1.33
101/010/003  uuuuud  1.269                                  1.33
101/010/003  uuuddd  1.303                                  1.34
101/011/003  uuuuud  1.315                                  1.33
100/011/003  uuuuud  1.330                                  1.33
101/010/003  uududd  1.334                                  1.34
100/011/003  uuuddd  1.398                                  1.34

The order that is called the lowest from here on, polymorph S169
uu in 100/010/001


Our DFT code, HSE06, polymorph S169, the lowest order, run in supercell 101/010/003
Crystal: 81 atoms, lattice volume = 1125.568 Å³
Magnetization: 15.0000 μB (363.0000 up, 348.0000 down)
Absolute magnetization: 15.8817 μB (∫|ρ↑−ρ↓|, with the PAW one-centre terms)
E sigma→0 (E₀):  -130676.445248 eV

Our DFT code, HSE06, polymorph S169, a rival (uuuudd in 101/010/003), run in supercell 101/010/003
Crystal: 81 atoms, lattice volume = 1125.568 Å³
Magnetization: 5.0000 μB (358.0000 up, 353.0000 down)
Absolute magnetization: 15.7517 μB (∫|ρ↑−ρ↓|, with the PAW one-centre terms)
E sigma→0 (E₀):  -130676.459705 eV

That rival above the lowest order, polymorph S169. It is the closest among the orders that fit one supercell with the lowest, kept their moments before the hybrid and differ from it in the fitted pairs' alignments. The hybrid's difference is rounded to a hundredth of a meV
functional  meV a primitive cell
r²SCAN+U    0.187
HSE06       -4.820



The lowest order after its own relaxation in r²SCAN+U+D4, polymorph S169
state         atoms  volume (Å³ an atom)  space group  E (eV)        gap (eV)  moments (μB)
lowest order  27     13.896               P1           -43621.69795  1.324     V +0.79,+0.00,+0.00 Mn +3.25 Pd -0.00,-0.00


Our DFT code, the lowest of the runs with spin–orbit coupling, polymorph S169. Fully relativistic potentials give this energy a zero of its own.
  R²SCAN+U gives a shell that isn't half full too little orbital moment, in an f shell by several times, so its orbital and total
  moments here are unreliable
Magnetization: |M| = 4.9980 μB,  M = (+3.5247, +3.4469, +0.8218) μB
E sigma→0 (E₀):  -43601.278199 eV
--- Hubbard shell moments (per corrected site; Tr N in electrons; μ in μ_B) ---
  shell 0 (V): Tr N=2.7431  μ_S=(+0.7480, +0.7313, +0.1742)  μ_L=(-0.0147, -0.0161, -0.0014)  μ=(+0.7333, +0.7152, +0.1728)
  shell 1 (V): Tr N=2.7380  μ_S=(+0.0043, +0.0043, +0.0010)  μ_L=(-0.0001, -0.0001, -0.0000)  μ=(+0.0042, +0.0042, +0.0010)
  shell 2 (V): Tr N=2.7585  μ_S=(+0.0002, +0.0002, +0.0001)  μ_L=(-0.0000, -0.0000, -0.0000)  μ=(+0.0002, +0.0002, +0.0001)
  shell 3 (Mn): Tr N=4.7885  μ_S=(+2.7592, +2.6982, +0.6433)  μ_L=(-0.0153, -0.0143, -0.0053)  μ=(+2.7439, +2.6839, +0.6380)
  shell 4 (Pd): Tr N=8.5094  μ_S=(-0.0000, -0.0000, +0.0000)  μ_L=(+0.0000, +0.0002, +0.0001)  μ=(+0.0000, +0.0001, +0.0001)
  (the other shells' lines are left out)



Our DFT code, high-frequency dielectric tensor by linear response in HSE06, polymorph S169, and the hybrid's share of exact exchange
  2.739    0.046   -0.001
  0.046    2.735   -0.008
 -0.001   -0.008    2.609
3 / trace = 3 / 8.082 = 0.371


The lowest order's own cell after that relaxation, and its moments over 0.3 μB, polymorph S169
a =   4.8929  -0.0056  -0.0107  (Å; length 4.893)
b =   0.0068   5.3077   0.0025  (Å; length 5.308)
c =  -2.4867   0.3772  14.2544  (Å; length 14.475)
element  fractional position   moment (μB)
V        0.4057 0.4009 0.4819  +0.75
Mn       0.8872 0.9029 0.4741  +3.18

Starting structure, polymorph S220, as r²SCAN+rVV10 relaxed it
atoms  volume (Å³ an atom)
27     13.513

Our DFT code, linear response in r²SCAN+U, polymorph S220, in a first state, with U in = Mn 4.0 eV, Pd 4.0 eV, V 4.0 eV, cell repeated 2×1×1
Crystal: 54 atoms, lattice volume = 729.719 Å³
V (atom 21 and its equivalents): n₀ = 2.8156, χ₀ = -0.3048 eV⁻¹, χ = -0.1181 eV⁻¹, U = 5.187 eV
V (atom 22 and its equivalents): n₀ = 2.7952, χ₀ = -0.5095 eV⁻¹, χ = -0.1241 eV⁻¹, U = 6.071 eV
V (atom 23 and its equivalents): n₀ = 2.8145, χ₀ = -0.4620 eV⁻¹, χ = -0.1250 eV⁻¹, U = 5.836 eV
Mn (atom 24 and its equivalents): n₀ = 4.8216, χ₀ = -0.1460 eV⁻¹, χ = -0.0828 eV⁻¹, U = 5.222 eV
Pd (atom 25 and its equivalents): n₀ = 8.5129, χ₀ = -0.1288 eV⁻¹, χ = -0.0902 eV⁻¹, U = 3.305 eV
Pd (atom 26 and its equivalents): n₀ = 8.4980, χ₀ = -0.1569 eV⁻¹, χ = -0.0987 eV⁻¹, U = 3.657 eV

Our DFT code, linear response in r²SCAN+U, polymorph S220, in the lowest state of the search below, with U in = Mn 5.22 eV, Pd 3.48 eV, V 5.7 eV, cell repeated 2×1×1
Crystal: 54 atoms, lattice volume = 729.719 Å³
V (atom 21 and its equivalents): n₀ = 2.7544, χ₀ = -0.2895 eV⁻¹, χ = -0.1158 eV⁻¹, U = 5.181 eV
V (atom 22 and its equivalents): n₀ = 2.7416, χ₀ = -0.5036 eV⁻¹, χ = -0.1235 eV⁻¹, U = 6.078 eV
V (atom 23 and its equivalents): n₀ = 2.7615, χ₀ = -0.4536 eV⁻¹, χ = -0.1246 eV⁻¹, U = 5.822 eV
Mn (atom 24 and its equivalents): n₀ = 4.7963, χ₀ = -0.1374 eV⁻¹, χ = -0.0799 eV⁻¹, U = 5.233 eV
Pd (atom 25 and its equivalents): n₀ = 8.5150, χ₀ = -0.1347 eV⁻¹, χ = -0.0926 eV⁻¹, U = 3.352 eV
Pd (atom 26 and its equivalents): n₀ = 8.4993, χ₀ = -0.1662 eV⁻¹, χ = -0.1016 eV⁻¹, U = 3.710 eV

U by element, polymorph S220. The U used comes from the state before the last search, as the mean over that element's sites, and the last column is how far it moves when recalculated in that search's lowest state
element  U used (eV)  from             change (eV)
Mn       5.22         linear response  0.01
Pd       3.48         linear response  0.05
V        5.7          linear response  -0.01

Occupation-matrix control in r²SCAN+U, polymorph S220, V with 1 electrons on one of the cell's three V ions, over which the whole cell's energy is shared, while the others start as they last ended: 5 of 5 starts converged (the shell has 5 high-spin fillings), and the lowest 5 are listed
start            above lowest (eV an ion)  gap (eV)  moments (μB)
↑ xy, ↓ none     0.0000                    0.99      V |m| 0.00 to 0.78 Mn +3.22 Pd -0.00,-0.00
↑ z2, ↓ none     0.0000                    0.99      V |m| 0.00 to 0.78 Mn +3.22 Pd -0.00,-0.00
↑ yz, ↓ none     0.3874                    0.97      V |m| 0.00 to 0.77 Mn +3.22 Pd -0.00,-0.00
↑ xz, ↓ none     0.3979                    0.98      V |m| 0.00 to 0.77 Mn +3.22 Pd -0.00,-0.00
↑ x2-y2, ↓ none  2.2833                    0.23      V |m| 0.00 to 0.76 Mn +3.25 Pd -0.00,-0.00

Occupation-matrix control in r²SCAN+U, polymorph S220, V with 0 electrons on two of the cell's three V ions, over which the whole cell's energy is shared, while the others start as they last ended: 1 of 1 starts converged (the shell has 1 high-spin filling), and the lowest 1 are listed
start           above lowest (eV an ion)  gap (eV)  moments (μB)
↑ none, ↓ none  0.0000                    0.99      V |m| 0.00 to 0.78 Mn +3.22 Pd -0.00,-0.00

Occupation-matrix control in r²SCAN+U, polymorph S220, Mn with 4 electrons: 9 of 9 starts converged (the shell has 5 high-spin fillings), and the lowest 9 are listed
start                     above lowest (eV an ion)  gap (eV)  moments (μB)
↑ xz yz x2-y2 xy, ↓ none  0.0000                    0.99      V |m| 0.00 to 0.78 Mn +3.22 Pd -0.00,-0.00
↑ z2 yz x2-y2 xy, ↓ none  0.0000                    1.00      V |m| 0.00 to 0.78 Mn +3.22 Pd -0.00,-0.00
↑ z2 xz yz x2-y2, ↓ none  0.0000                    0.99      V |m| 0.00 to 0.78 Mn +3.22 Pd -0.00,-0.00
↑ z2 xz x2-y2 xy, ↓ none  0.0000                    0.99      V |m| 0.00 to 0.78 Mn +3.22 Pd -0.00,-0.00
↑ xz yz xy, ↓ xy          1.5117                    1.00      V |m| 0.00 to 0.76 Mn +1.58 Pd -0.00,-0.00
↑ z2 xz yz xy, ↓ none     1.5195                    0.10      F |m| 0.00 to 0.14 V |m| 0.00 to 0.79 Mn +3.12 Pd -0.00,-0.00
↑ yz xy, ↓ yz xy          1.7439                    1.01      V |m| 0.00 to 0.76 Mn +0.00 Pd -0.00,-0.00
↑ xz yz xy, ↓ yz          2.0415                    1.00      V |m| 0.00 to 0.77 Mn +1.61 Pd +0.00,+0.00
↑ xz yz, ↓ xz yz          5.0715                    0.61      V |m| 0.00 to 0.77 Mn +0.01 Pd -0.00,-0.00

Occupation-matrix control in r²SCAN+U, polymorph S220, Pd with 8 electrons: 12 of 12 starts converged (the shell has 10 high-spin fillings), and the lowest 10 are listed
start                               above lowest (eV an ion)  gap (eV)  moments (μB)
↑ z2 xz yz x2-y2 xy, ↓ z2 xz yz     0.0000                    0.99      V |m| 0.00 to 0.78 Mn +3.22 Pd -0.00,-0.00
↑ z2 xz yz xy, ↓ z2 xz yz xy        0.0000                    0.99      V |m| 0.00 to 0.78 Mn +3.22 Pd -0.00,-0.00
↑ z2 xz yz x2-y2 xy, ↓ xz yz xy     0.3236                    0.00      V |m| 0.00 to 0.78 Mn +3.21 Pd +1.15,+0.04
↑ z2 xz yz x2-y2 xy, ↓ xz yz x2-y2  0.3236                    0.00      V |m| 0.00 to 0.78 Mn +3.21 Pd +1.15,+0.04
↑ z2 xz yz x2-y2 xy, ↓ xz x2-y2 xy  0.3236                    0.00      V |m| 0.00 to 0.78 Mn +3.21 Pd +1.15,+0.04
↑ z2 xz yz x2-y2 xy, ↓ yz x2-y2 xy  0.3236                    0.00      V |m| 0.00 to 0.78 Mn +3.21 Pd +1.15,+0.04
↑ xz yz x2-y2 xy, ↓ xz yz x2-y2 xy  0.3595                    0.00      V |m| 0.00 to 0.78 Mn +3.21 Pd -0.85,-0.04
↑ z2 xz yz x2-y2 xy, ↓ z2 xz x2-y2  0.5277                    0.04      V |m| 0.01 to 0.78 Mn +3.21 Pd +1.18,+1.18
↑ z2 xz yz x2-y2 xy, ↓ z2 yz x2-y2  0.5277                    0.04      V |m| 0.01 to 0.78 Mn +3.21 Pd +1.18,+1.18
↑ z2 xz yz x2-y2 xy, ↓ z2 x2-y2 xy  0.8936                    0.02      F |m| 0.00 to 0.10 V |m| 0.00 to 0.78 Mn +3.21 Pd +1.23,+1.24

U-ramping in r²SCAN+U, polymorph S220
share of U  E (eV)        gap (eV)
0           -43640.12912  0.297
0.1         -43638.06007  0.317
0.2         -43636.01223  0.344
0.4         -43631.97493  0.43
0.6         -43628.01001  0.55
0.8         -43624.11534  0.754
1           -43620.28911  0.96

The routes to the ground state at that U, polymorph S220. Each is named for its start, which the run is free to leave. The fillings tried have the nominal charge's count of electrons, or one within an electron of it. Where none of them beat the state that the search began with, an element's lowest filling is that state's
route                          E (eV)        gap (eV)  moments (μB)
lowest of all                  -43620.28915  0.988     V +0.78,+0.01,+0.00 Mn +3.22 Pd -0.00,-0.00
each element's lowest filling  -43620.28914  0.991     V +0.78,+0.01,+0.00 Mn +3.22 Pd -0.00,-0.00
Our code's search              -43620.28915  0.988     V +0.78,+0.01,+0.00 Mn +3.22 Pd -0.00,-0.00
U-ramping                      -43620.28911  0.96      V +0.78,+0.01,+0.00 Mn +3.22 Pd -0.00,-0.00

Unlike fillings after relaxation of the cell and atoms in r²SCAN+U+D4, polymorph S220. The spin orders are calculated on filling 2
state      atoms  volume (Å³ an atom)  space group  E (eV)        gap (eV)  moments (μB)
filling 1  27     13.868               P1           -43621.74225  1.32      V +0.79,+0.00,+0.00 Mn +3.25 Pd -0.00,-0.00
filling 2  27     13.709               P1           -43623.0972   1.329     V +0.80,+0.81,+0.03 Mn +3.34 Pd +0.73,+1.45

The same in HSE06+D4, polymorph S220
state      E (eV)        gap (eV)  moments (μB)
filling 2  -43561.4794   1.79      V +0.76,+0.77,+0.02 Mn +3.28 Pd +0.68,+1.44
filling 1  -43561.33703  1.238     V +0.75,+0.00,+0.00 Mn +3.18 Pd -0.00,-0.00

The primitive cell to which the supercells and wavevectors below refer, and its spins, polymorph S220
a =   5.1501   0.0237  -0.2822  (Å; length 5.158)
b =   0.0049   5.3550   0.5097  (Å; length 5.379)
c =  -2.4642   0.2036  13.5771  (Å; length 13.800)
element  fractional position   moment (μB)
V        0.1962 0.0919 0.5102  +0.80
V        0.5951 0.2982 0.7520  +0.81
Mn       0.7037 0.5943 0.5145  +3.34
Pd       0.4995 0.9435 0.0043  +0.73
Pd       0.9933 0.4470 0.9987  +1.45

Collinear spin orders in r²SCAN+U, polymorph S220: the lowest 14 of 53, each against parallel spins in its own supercell (rows of the matrix on the primitive cell)
supercell    spins       above parallel (meV a primitive cell)  gap (eV)
100/010/002  uuuddddduu  -13.661                                1.21
100/010/001  uuudd       -12.972                                1.20
100/010/001  udduu       -9.139                                 1.17
100/010/001  uduuu       -8.806                                 1.21
110/020/001  uuuudddddu  -6.981                                 1.28
100/010/001  uuddd       -6.915                                 1.18
101/010/002  uuuuuddduu  -4.509                                 1.31
101/010/002  udduuduudd  -4.339                                 1.41
110/020/001  udududuuud  -4.288                                 1.26
100/011/002  udduuduuuu  -3.852                                 1.29
100/011/002  uddduduuud  -2.726                                 1.43
110/020/001  ududududud  -1.585                                 1.28
100/010/001  uuuud       -1.467                                 1.27
110/020/001  udduuduudd  -0.963                                 1.31

The order that is called the lowest from here on, polymorph S220
uuuddddduu in 100/010/002

Heisenberg fit, E = −Σ J s·s′ over pairs of unit spins within 7.0 Å, polymorph S220: 53 orders, rms energy 8.200 meV, rms miss of an order that is left out 3.298 meV
pair   distance (Å)  pairs a cell  J (meV)         error (meV)
Mn–Mn  5.16–5.16     1             not determined
Mn–Mn  5.38–5.38     1             not determined
Mn–Pd  6.46–6.46     1             not determined
Mn–Pd  6.92–6.92     1             not determined
Mn–V   3.65–3.73     4             0.870           0.201
Mn–V   3.76–3.76     1             0.217           0.500
Mn–V   5.13–5.13     1             0.150           0.351
Mn–V   5.38–5.38     1             not determined
Mn–V   6.47–6.47     1             not determined
Pd–Pd  3.71–3.74     4             1.189           0.168
Pd–Pd  5.16–5.16     2             0.215           0.272
Pd–Pd  5.38–5.38     2             0.239           0.265
Pd–V   3.71–3.71     1             -5.166          0.440
Pd–V   3.92–3.92     1             -1.474          0.435
Pd–V   5.23–5.27     2             0.017           0.243
Pd–V   5.34–5.34     1             not determined
Pd–V   5.49–5.49     1             not determined
Pd–V   6.40–6.40     1             not determined
Pd–V   6.59–6.61     2             not determined
Pd–V   6.95–6.95     1             not determined
V–V    3.77–3.77     1             0.601           0.437
V–V    5.16–5.25     4             0.075           0.208
V–V    5.38–5.38     2             -0.010          0.263
V–V    6.38–6.38     1             not determined

Our DFT code, HSE06, polymorph S220, the lowest order, run in supercell 100/010/002
Crystal: 54 atoms, lattice volume = 740.305 Å³
Magnetization: 0.0000 μB (237.0000 up, 237.0000 down)
Absolute magnetization: 18.8145 μB (∫|ρ↑−ρ↓|, with the PAW one-centre terms)
E sigma→0 (E₀):  -87117.986279 eV

Our DFT code, HSE06, polymorph S220, a rival (uuudd in 100/010/001), run in supercell 100/010/002
Crystal: 54 atoms, lattice volume = 740.305 Å³
Magnetization: 6.0000 μB (240.0000 up, 234.0000 down)
Absolute magnetization: 18.8009 μB (∫|ρ↑−ρ↓|, with the PAW one-centre terms)
E sigma→0 (E₀):  -87117.985607 eV

That rival above the lowest order, polymorph S220. It is the closest among the orders that fit one supercell with the lowest, kept their moments before the hybrid and differ from it in the fitted pairs' alignments. The hybrid's difference is rounded to a hundredth of a meV
functional  meV a primitive cell
r²SCAN+U    0.689
HSE06       0.340

No Monte Carlo for polymorph S220, as the fit doesn't determine the couplings: it misses an order that is left out by over two fifths of the rms energy
range of the orders' energies, a spin, over k_B (K): 69.6

The lowest order after its own relaxation in r²SCAN+U+D4, polymorph S220. A supercell has its own k-mesh, so this energy doesn't compare with the primitive cell's
state         atoms  volume (Å³ an atom)  space group  E (eV)        gap (eV)  moments (μB)
lowest order  54     13.698               P1           -87246.22944  1.345     V +0.80,+0.78,+0.03,-0.80,-0.78,-0.03 Mn +3.34,-3.34 Pd -0.73,-1.44,+0.73,+1.44



Our DFT code, the lowest of the runs with spin–orbit coupling, polymorph S220. Fully relativistic potentials give this energy a zero of its own.
  R²SCAN+U gives a shell that isn't half full too little orbital moment, in an f shell by several times, so its orbital and total
  moments here are unreliable
Magnetization: |M| = 0.0000 μB,  M = (+0.0000, -0.0000, +0.0000) μB
E sigma→0 (E₀):  -87205.359480 eV
--- Hubbard shell moments (per corrected site; Tr N in electrons; μ in μ_B) ---
  shell 0 (V): Tr N=2.7334  μ_S=(+0.3249, +0.9849, +0.2483)  μ_L=(-0.0067, -0.0212, -0.0053)  μ=(+0.3182, +0.9637, +0.2430)
  shell 1 (V): Tr N=2.7800  μ_S=(+0.3172, +0.9612, +0.2426)  μ_L=(-0.0044, -0.0175, -0.0041)  μ=(+0.3128, +0.9438, +0.2385)
  shell 2 (V): Tr N=2.7338  μ_S=(+0.0135, +0.0412, +0.0101)  μ_L=(-0.0003, +0.0008, -0.0007)  μ=(+0.0132, +0.0420, +0.0095)
  shell 3 (Mn): Tr N=4.7389  μ_S=(+1.1851, +3.5943, +0.9063)  μ_L=(-0.0096, -0.0216, -0.0041)  μ=(+1.1755, +3.5727, +0.9022)
  shell 4 (Pd): Tr N=8.0049  μ_S=(-0.2464, -0.7780, -0.1953)  μ_L=(-0.0431, -0.1540, -0.0566)  μ=(-0.2895, -0.9320, -0.2520)
  (the other shells' lines are left out)

Our DFT code, high-frequency dielectric tensor by linear response in HSE06, polymorph S220, and the hybrid's share of exact exchange
  2.770   -0.003    0.033
 -0.003    2.763   -0.026
  0.033   -0.026    2.696
3 / trace = 3 / 8.228 = 0.365
Our DFT code warned that the k-mesh looks too coarse for this response.

